# A search under pressure: MnAsTe4F

DFT here is VASP in r²SCAN+rVV10.

P1 at 10 GPa, as DFT relaxed it:
Pm; a 5.807, b 3.822, c 13.915, α 90.0, β 101.1, γ 90.0
Mn 1b 0.221 0.500 0.104
Mn 1a 0.083 0.000 0.892
Te 1a 0.202 0.000 0.529
Te 1b 0.615 0.500 0.452
Te 1b 0.487 0.500 0.723
Te 1a 0.331 0.000 0.257
Te 1a 0.591 0.000 0.897
Te 1b 0.689 0.500 0.060
Te 1a 0.821 0.000 0.244
Te 1b 0.997 0.500 0.735
As 1a 0.800 0.000 0.587
As 1b 0.008 0.500 0.385
F 1a 0.140 0.000 0.045
F 1b 0.155 0.500 0.945
Mn has 7 Te/F at 2.06–3.03 Å; As has 5 Te at 2.61–2.88 Å; Te–Te contacts of 2.88–3.17 Å.

VASP's OSZICAR for P1 at 10 GPa, and the stress from its OUTCAR, to which the script adds a correction for the finite basis (the Pulay stress):
       N       E                     dE             d eps       ncg     rms          rms(c)
DAV:   1     0.175292970871E+04    0.17529E+04   -0.54792E+04 25300   0.457E+03
DAV:   2     0.104148942464E+03   -0.16488E+04   -0.15450E+04 27070   0.158E+03
DAV:   3    -0.271292360205E+03   -0.37544E+03   -0.35674E+03 30380   0.479E+02
DAV:   4    -0.309786407952E+03   -0.38494E+02   -0.37209E+02 28730   0.124E+02
DAV:   5    -0.311694470089E+03   -0.19081E+01   -0.18239E+01 25630   0.290E+01
DAV:   6    -0.311978758369E+03   -0.28429E+00   -0.27669E+00 28010   0.131E+01    0.449E+01
DAV:   7    -0.293917075065E+03    0.18062E+02   -0.11015E+02 29280   0.135E+02    0.560E+01
DAV:   8    -0.271293059660E+03    0.22624E+02   -0.45667E+01 29720   0.175E+02    0.271E+01
DAV:   9    -0.272754048904E+03   -0.14610E+01   -0.55355E+00 28650   0.183E+01    0.223E+01
DAV:  10    -0.274864415609E+03   -0.21104E+01   -0.26835E+00 30780   0.230E+01    0.132E+01
DAV:  11    -0.275224304945E+03   -0.35989E+00   -0.33904E+00 31060   0.290E+01    0.813E+00
DAV:  12    -0.275385030901E+03   -0.16073E+00   -0.54413E-01 25610   0.506E+00    0.617E+00
DAV:  13    -0.275516617435E+03   -0.13159E+00   -0.17983E-01 29910   0.798E+00    0.261E+00
DAV:  14    -0.275537682926E+03   -0.21065E-01   -0.20711E-01 30370   0.547E+00    0.633E-01
DAV:  15    -0.275533865168E+03    0.38178E-02   -0.30272E-02 28250   0.230E+00    0.961E-01
DAV:  16    -0.275537394815E+03   -0.35296E-02   -0.32500E-03 29310   0.121E+00    0.483E-01
DAV:  17    -0.275536800236E+03    0.59458E-03   -0.59717E-03 30290   0.167E+00    0.184E-01
DAV:  18    -0.275537010897E+03   -0.21066E-03   -0.13158E-03 29220   0.458E-01    0.966E-02
DAV:  19    -0.275536898315E+03    0.11258E-03   -0.17837E-04 27490   0.138E-01    0.681E-02
DAV:  20    -0.275536845968E+03    0.52347E-04   -0.94031E-05 27150   0.130E-01    0.344E-02
DAV:  21    -0.275536826833E+03    0.19134E-04   -0.24324E-05 19730   0.353E-02    0.268E-02
DAV:  22    -0.275536833149E+03   -0.63158E-05   -0.29671E-06 12320   0.336E-02    0.131E-02
DAV:  23    -0.275536831343E+03    0.18058E-05   -0.25574E-06 10700   0.526E-02
   1 F= -.27553683E+03 E0= -.27552757E+03  d E =-.185254E-01  mag=     9.4911
  in kB      97.08399    97.26852    97.49174     0.00000     0.00000    -0.09588
  external pressure =       97.28 kB  Pullay stress =        0.00 kB

P2 at 10 GPa, as DFT relaxed it:
Pm; a 5.800, b 3.826, c 13.856, α 90.0, β 99.2, γ 90.0
Mn 1b 0.428 0.500 0.885
Mn 1a 0.539 0.000 0.098
Te 1a 0.841 0.000 0.744
Te 1b 0.614 0.500 0.254
Te 1b 0.461 0.500 0.536
Te 1a 0.984 0.000 0.460
Te 1a 0.339 0.000 0.732
Te 1b 0.113 0.500 0.264
Te 1b 0.954 0.500 0.928
Te 1a 0.033 0.000 0.090
As 1a 0.534 0.000 0.402
As 1b 0.911 0.500 0.603
F 1b 0.481 0.500 0.044
F 1a 0.496 0.000 0.944
Mn has 7 Te/F at 2.06–3.01 Å; As has 5 Te at 2.60–2.89 Å; Te–Te contacts of 2.88–3.18 Å.

VASP's OSZICAR for P2 at 10 GPa, and the stress from its OUTCAR, to which the script adds a correction for the finite basis (the Pulay stress):
       N       E                     dE             d eps       ncg     rms          rms(c)
DAV:   1     0.176453184156E+04    0.17645E+04   -0.54753E+04 25360   0.456E+03
DAV:   2     0.107714001037E+03   -0.16568E+04   -0.15531E+04 27110   0.158E+03
DAV:   3    -0.270439721331E+03   -0.37815E+03   -0.35910E+03 30460   0.481E+02
DAV:   4    -0.309768525698E+03   -0.39329E+02   -0.37985E+02 28810   0.125E+02
DAV:   5    -0.311718555078E+03   -0.19500E+01   -0.18586E+01 25600   0.291E+01
DAV:   6    -0.312003894081E+03   -0.28534E+00   -0.27813E+00 28500   0.132E+01    0.449E+01
DAV:   7    -0.293999082940E+03    0.18005E+02   -0.11219E+02 29370   0.135E+02    0.561E+01
DAV:   8    -0.271308583069E+03    0.22690E+02   -0.44971E+01 29680   0.175E+02    0.271E+01
DAV:   9    -0.272777683464E+03   -0.14691E+01   -0.54985E+00 28680   0.182E+01    0.223E+01
DAV:  10    -0.274894019512E+03   -0.21163E+01   -0.27473E+00 30770   0.234E+01    0.131E+01
DAV:  11    -0.275250654562E+03   -0.35664E+00   -0.33279E+00 30800   0.288E+01    0.806E+00
DAV:  12    -0.275402863844E+03   -0.15221E+00   -0.52711E-01 25450   0.484E+00    0.616E+00
DAV:  13    -0.275535885414E+03   -0.13302E+00   -0.19461E-01 29790   0.831E+00    0.248E+00
DAV:  14    -0.275555073953E+03   -0.19189E-01   -0.19731E-01 30200   0.522E+00    0.628E-01
DAV:  15    -0.275551132230E+03    0.39417E-02   -0.28031E-02 28310   0.220E+00    0.955E-01
DAV:  16    -0.275554648858E+03   -0.35166E-02   -0.34263E-03 29270   0.132E+00    0.440E-01
DAV:  17    -0.275553894122E+03    0.75474E-03   -0.54732E-03 30780   0.157E+00    0.173E-01
DAV:  18    -0.275554057555E+03   -0.16343E-03   -0.11045E-03 29210   0.411E-01    0.911E-02
DAV:  19    -0.275553934969E+03    0.12259E-03   -0.18262E-04 26660   0.135E-01    0.612E-02
DAV:  20    -0.275553890194E+03    0.44775E-04   -0.10069E-04 28050   0.124E-01    0.330E-02
DAV:  21    -0.275553874782E+03    0.15412E-04   -0.14201E-05 15210   0.266E-02    0.275E-02
DAV:  22    -0.275553889682E+03   -0.14899E-04   -0.52242E-06 13010   0.365E-02    0.116E-02
DAV:  23    -0.275553893876E+03   -0.41938E-05   -0.23725E-06 10910   0.450E-02
   1 F= -.27555389E+03 E0= -.27554450E+03  d E =-.187817E-01  mag=     9.4707
  in kB      96.87920    97.58572    97.69952     0.00000     0.00000    -0.11302
  external pressure =       97.39 kB  Pullay stress =        0.00 kB

P3 at 10 GPa, as DFT relaxed it:
P21/m; a 5.817, b 3.822, c 13.682, α 90.0, β 92.2, γ 90.0
Mn 2e 0.502 0.250 0.392
Te 2e 0.722 0.750 0.964
Te 2e 0.484 0.250 0.762
Te 2e 0.001 0.750 0.579
Te 2e 0.019 0.750 0.242
As 2e 0.141 0.750 0.900
F 2e 0.459 0.750 0.452
Mn has 7 Te/F at 2.10–2.97 Å; As has 5 Te at 2.61–2.86 Å; Te–Te contacts of 2.88–3.11 Å.

VASP's OSZICAR for P3 at 10 GPa, and the stress from its OUTCAR, to which the script adds a correction for the finite basis (the Pulay stress):
       N       E                     dE             d eps       ncg     rms          rms(c)
DAV:   1     0.177077684492E+04    0.17708E+04   -0.54857E+04 25230   0.452E+03
DAV:   2     0.108876433577E+03   -0.16619E+04   -0.15573E+04 27100   0.158E+03
DAV:   3    -0.271095657597E+03   -0.37997E+03   -0.36104E+03 30600   0.480E+02
DAV:   4    -0.310401708385E+03   -0.39306E+02   -0.37982E+02 28820   0.124E+02
DAV:   5    -0.312333576985E+03   -0.19319E+01   -0.18421E+01 25980   0.289E+01
DAV:   6    -0.312603807810E+03   -0.27023E+00   -0.26313E+00 28180   0.125E+01    0.458E+01
DAV:   7    -0.295245412608E+03    0.17358E+02   -0.11135E+02 29480   0.134E+02    0.566E+01
DAV:   8    -0.271273805165E+03    0.23972E+02   -0.46570E+01 29630   0.173E+02    0.270E+01
DAV:   9    -0.272828965830E+03   -0.15552E+01   -0.53839E+00 28600   0.176E+01    0.221E+01
DAV:  10    -0.275032499587E+03   -0.22035E+01   -0.27846E+00 30770   0.227E+01    0.119E+01
DAV:  11    -0.275166574080E+03   -0.13407E+00   -0.30853E+00 30440   0.271E+01    0.888E+00
DAV:  12    -0.275535305362E+03   -0.36873E+00   -0.60174E-01 28910   0.852E+00    0.407E+00
DAV:  13    -0.275573306438E+03   -0.38001E-01   -0.25230E-01 29690   0.707E+00    0.118E+00
DAV:  14    -0.275576931299E+03   -0.36249E-02   -0.46410E-02 28230   0.138E+00    0.745E-01
DAV:  15    -0.275578782069E+03   -0.18508E-02   -0.34434E-03 31180   0.996E-01    0.461E-01
DAV:  16    -0.275578376888E+03    0.40518E-03   -0.36416E-03 30080   0.125E+00    0.189E-01
DAV:  17    -0.275578083206E+03    0.29368E-03   -0.10630E-03 27940   0.479E-01    0.982E-02
DAV:  18    -0.275577999339E+03    0.83867E-04   -0.10487E-04 24930   0.105E-01    0.810E-02
DAV:  19    -0.275578008305E+03   -0.89669E-05   -0.93650E-05 26750   0.820E-02    0.472E-02
DAV:  20    -0.275578029438E+03   -0.21133E-04   -0.26604E-05 20080   0.582E-02    0.237E-02
DAV:  21    -0.275578035976E+03   -0.65382E-05   -0.14863E-05 15320   0.473E-02    0.109E-02
DAV:  22    -0.275578024116E+03    0.11860E-04   -0.16243E-06 10660   0.271E-02    0.660E-03
DAV:  23    -0.275578026025E+03   -0.19087E-05   -0.18819E-06 10870   0.255E-02
   1 F= -.27557803E+03 E0= -.27557148E+03  d E =-.130877E-01  mag=     9.3121
  in kB      97.15612    97.33697    97.10363     0.00000     0.00000     0.08945
  external pressure =       97.20 kB  Pullay stress =        0.00 kB

S1 at 10 GPa, as DFT relaxed it:
P21/m; a 9.023, b 3.942, c 9.684, α 90.0, β 117.6, γ 90.0
Mn 2e 0.614 0.750 0.160
Te 2e 0.243 0.750 0.589
Te 2e 0.123 0.250 0.909
Te 2e 0.321 0.750 0.184
Te 2e 0.068 0.250 0.328
As 2e 0.457 0.250 0.397
F 2e 0.551 0.250 0.080
Mn has 7 Te/F at 2.10–2.92 Å; As has 3 Te at 2.65–2.70 Å; Te–Te contacts of 2.91–3.12 Å.

VASP's OSZICAR for S1 at 10 GPa, and the stress from its OUTCAR, to which the script adds a correction for the finite basis (the Pulay stress):
       N       E                     dE             d eps       ncg     rms          rms(c)
DAV:   1     0.202811253736E+04    0.20281E+04   -0.50825E+04 25400   0.453E+03
DAV:   2     0.218168124585E+03   -0.18099E+04   -0.16839E+04 25688   0.164E+03
DAV:   3    -0.248305129817E+03   -0.46647E+03   -0.43972E+03 30432   0.554E+02
DAV:   4    -0.308659489771E+03   -0.60354E+02   -0.57710E+02 30104   0.165E+02
DAV:   5    -0.312609596776E+03   -0.39501E+01   -0.37365E+01 29968   0.495E+01
DAV:   6    -0.312984882158E+03   -0.37529E+00   -0.35655E+00 31032   0.133E+01    0.441E+01
DAV:   7    -0.290055920222E+03    0.22929E+02   -0.91945E+01 28512   0.136E+02    0.530E+01
DAV:   8    -0.272107793224E+03    0.17948E+02   -0.54759E+01 28816   0.168E+02    0.249E+01
DAV:   9    -0.273213234151E+03   -0.11054E+01   -0.54134E+00 28552   0.191E+01    0.212E+01
DAV:  10    -0.274744052523E+03   -0.15308E+01   -0.13852E+00 30912   0.161E+01    0.148E+01
DAV:  11    -0.275459352175E+03   -0.71530E+00   -0.26593E+00 29952   0.271E+01    0.708E+00
DAV:  12    -0.275580182466E+03   -0.12083E+00   -0.67567E-01 29880   0.651E+00    0.509E+00
DAV:  13    -0.275680613437E+03   -0.10043E+00   -0.86127E-02 30056   0.639E+00    0.223E+00
DAV:  14    -0.275675564531E+03    0.50489E-02   -0.25185E-01 29864   0.674E+00    0.823E-01
DAV:  15    -0.275676707755E+03   -0.11432E-02   -0.36925E-02 29640   0.230E+00    0.763E-01
DAV:  16    -0.275678760575E+03   -0.20528E-02   -0.38620E-03 28712   0.910E-01    0.388E-01
DAV:  17    -0.275678276681E+03    0.48389E-03   -0.25690E-03 28616   0.119E+00    0.131E-01
DAV:  18    -0.275678212364E+03    0.64317E-04   -0.92937E-04 28720   0.324E-01    0.148E-01
DAV:  19    -0.275678279171E+03   -0.66807E-04   -0.72181E-05 26240   0.106E-01    0.102E-01
DAV:  20    -0.275678325006E+03   -0.45835E-04   -0.58912E-05 23680   0.102E-01    0.529E-02
DAV:  21    -0.275678361129E+03   -0.36123E-04   -0.16407E-05 15680   0.724E-02    0.193E-02
DAV:  22    -0.275678358955E+03    0.21740E-05   -0.83390E-06 13584   0.400E-02
   1 F= -.27567836E+03 E0= -.27567171E+03  d E =-.132940E-01  mag=     9.6429
  in kB      97.78276    92.82833    98.78130     0.00000     0.00000    -1.22939
  external pressure =       96.46 kB  Pullay stress =        0.00 kB

Te3As2 at 10 GPa, as DFT relaxed it:
C2/m; a 13.418, b 3.888, c 9.245, α 90.0, β 96.2, γ 90.0
Te 4i 0.520 0.500 0.282
Te 4i 0.783 0.000 0.343
Te 4i 0.885 0.500 0.046
As 4i 0.609 0.000 0.457
As 4i 0.696 0.500 0.141
As has 5 or 6 Te at 2.67–2.95 Å.

VASP's OSZICAR for Te3As2 at 10 GPa, and the stress from its OUTCAR, to which the script adds a correction for the finite basis (the Pulay stress):
       N       E                     dE             d eps       ncg     rms          rms(c)
DAV:   1    -0.207492472878E+03   -0.20749E+03   -0.27707E+00 12679   0.106E+01    0.212E+00
DAV:   2    -0.207495526408E+03   -0.30535E-02   -0.99187E-02 13887   0.196E+00    0.225E+00
DAV:   3    -0.207496032303E+03   -0.50590E-03   -0.11354E-02 15619   0.567E-01    0.181E+00
DAV:   4    -0.207496051952E+03   -0.19649E-04   -0.76416E-03 14815   0.753E-01    0.205E-01
DAV:   5    -0.207496009347E+03    0.42605E-04   -0.65936E-04 14634   0.199E-01    0.139E-01
DAV:   6    -0.207495963776E+03    0.45571E-04   -0.10625E-04 14449   0.810E-02    0.761E-02
DAV:   7    -0.207495952275E+03    0.11501E-04   -0.24321E-05 12665   0.325E-02    0.246E-02
DAV:   8    -0.207495950703E+03    0.15718E-05   -0.25040E-06  7208   0.106E-02
   1 F= -.20749595E+03 E0= -.20749378E+03  d E =-.434811E-02
  in kB      97.22772   101.55003    98.83828    -0.00000    -0.00000     0.96672
  external pressure =       99.21 kB  Pullay stress =        0.00 kB

Te at 10 GPa, as DFT relaxed it:
P3121; a 4.006, b 4.006, c 5.989, α 90.0, β 90.0, γ 120.0
Te 3a 0.300 0.000 0.333
Te–Te contacts of 2.88–3.15 Å.

VASP's OSZICAR for Te at 10 GPa, and the stress from its OUTCAR, to which the script adds a correction for the finite basis (the Pulay stress):
       N       E                     dE             d eps       ncg     rms          rms(c)
DAV:   1    -0.752630268285E+02   -0.75263E+02   -0.37054E-01  4128   0.293E+00    0.168E+00
DAV:   2    -0.752665333294E+02   -0.35065E-02   -0.23751E-02  4368   0.700E-01    0.178E+00
DAV:   3    -0.752666039870E+02   -0.70658E-04   -0.53152E-04  4224   0.117E-01    0.168E+00
DAV:   4    -0.752669464817E+02   -0.34249E-03   -0.13684E-03  4016   0.238E-01    0.804E-01
DAV:   5    -0.752670278725E+02   -0.81391E-04   -0.13890E-04  3912   0.740E-02    0.103E-01
DAV:   6    -0.752670379448E+02   -0.10072E-04   -0.56110E-06  4512   0.124E-02    0.691E-02
DAV:   7    -0.752670438806E+02   -0.59358E-05   -0.21431E-06  3968   0.789E-03    0.302E-02
DAV:   8    -0.752670443772E+02   -0.49653E-06   -0.26257E-07  2696   0.262E-03
   1 F= -.75267044E+02 E0= -.75266004E+02  d E =-.207995E-02
  in kB     101.82382   101.82382    98.80844     0.00000     0.00000     0.00000
  external pressure =      100.82 kB  Pullay stress =        0.00 kB

MnTe2 at 10 GPa, as DFT relaxed it:
P-3m1; a 3.737, b 3.737, c 5.536, α 90.0, β 90.0, γ 120.0
Mn 1b 0.000 0.000 0.500
Te 2d 0.333 0.667 0.773
Mn has 6 Te at 2.63 Å.

VASP's OSZICAR for MnTe2 at 10 GPa, and the stress from its OUTCAR, to which the script adds a correction for the finite basis (the Pulay stress):
       N       E                     dE             d eps       ncg     rms          rms(c)
DAV:   1     0.877243942130E+02    0.87724E+02   -0.16577E+04 13728   0.108E+03
DAV:   2    -0.730549923044E+02   -0.16078E+03   -0.15360E+03 13360   0.329E+02
DAV:   3    -0.782624745960E+02   -0.52075E+01   -0.51957E+01 14624   0.536E+01
DAV:   4    -0.783183874076E+02   -0.55913E-01   -0.55908E-01 10320   0.470E+00
DAV:   5    -0.783214513717E+02   -0.30640E-02   -0.30639E-02 15552   0.101E+00
DAV:   6    -0.783215037764E+02   -0.52405E-04   -0.52405E-04 11120   0.114E-01    0.209E+01
DAV:   7    -0.673590009944E+02    0.10963E+02   -0.23449E+01 13376   0.112E+02    0.990E+00
DAV:   8    -0.673434421701E+02    0.15559E-01   -0.34279E+00 14240   0.338E+01    0.708E+00
DAV:   9    -0.673846329016E+02   -0.41191E-01   -0.20870E-01 14896   0.818E+00    0.555E+00
DAV:  10    -0.674042835289E+02   -0.19651E-01   -0.51102E-01 14240   0.101E+01    0.185E+00
DAV:  11    -0.674461585129E+02   -0.41875E-01   -0.39464E-02 13648   0.425E+00    0.113E+00
DAV:  12    -0.674552976316E+02   -0.91391E-02   -0.14407E-02 14928   0.344E+00    0.421E-01
DAV:  13    -0.674561906994E+02   -0.89307E-03   -0.17844E-03 14464   0.652E-01    0.185E-01
DAV:  14    -0.674561934697E+02   -0.27703E-05   -0.11273E-03 14640   0.376E-01    0.747E-02
DAV:  15    -0.674561980168E+02   -0.45471E-05   -0.75621E-05 12976   0.611E-02    0.533E-02
DAV:  16    -0.674562152770E+02   -0.17260E-04   -0.14145E-05 14496   0.448E-02    0.291E-02
DAV:  17    -0.674562209931E+02   -0.57161E-05   -0.10490E-05 13424   0.727E-02    0.150E-02
DAV:  18    -0.674562269825E+02   -0.59894E-05   -0.81436E-06 14624   0.568E-02    0.641E-03
DAV:  19    -0.674562284044E+02   -0.14218E-05   -0.42378E-07  8240   0.140E-02    0.292E-03
DAV:  20    -0.674562294086E+02   -0.10043E-05   -0.13450E-07  7648   0.457E-03    0.151E-03
DAV:  21    -0.674562298258E+02   -0.41712E-06   -0.72639E-08  6800   0.381E-03
   1 F= -.67456230E+02 E0= -.67453356E+02  d E =-.574825E-02  mag=     3.1597
  in kB      96.94809    96.94809    91.34569     0.00000     0.00000     0.00000
  external pressure =       95.08 kB  Pullay stress =        0.00 kB

MnF2 at 10 GPa, as DFT relaxed it:
Pbca; a 4.955, b 9.813, c 5.212, α 90.0, β 90.0, γ 90.0
Mn 8c 0.767 0.385 0.463
F 8c 0.501 0.530 0.264
F 8c 0.667 0.199 0.608
Mn has 7 F at 2.04–2.20 Å.

VASP's OSZICAR for MnF2 at 10 GPa, and the stress from its OUTCAR, to which the script adds a correction for the finite basis (the Pulay stress):
       N       E                     dE             d eps       ncg     rms          rms(c)
DAV:   1     0.787308987149E+04    0.78731E+04   -0.10493E+05 13840   0.297E+03
DAV:   2     0.171182888032E+04   -0.61613E+04   -0.57646E+04 14136   0.132E+03
DAV:   3     0.893985126128E+02   -0.16224E+04   -0.14985E+04 19912   0.890E+02
DAV:   4    -0.249484035357E+03   -0.33888E+03   -0.29080E+03 20464   0.469E+02
DAV:   5    -0.331096073555E+03   -0.81612E+02   -0.72369E+02 20200   0.282E+02
DAV:   6    -0.343101481452E+03   -0.12005E+02   -0.11453E+02 21232   0.952E+01    0.334E+01
DAV:   7    -0.246039849749E+03    0.97062E+02   -0.85118E+01 19680   0.108E+02    0.230E+01
DAV:   8    -0.243020506042E+03    0.30193E+01   -0.21948E+01 20552   0.403E+01    0.108E+01
DAV:   9    -0.242600940520E+03    0.41957E+00   -0.54927E+00 20968   0.203E+01    0.629E+00
DAV:  10    -0.242587303355E+03    0.13637E-01   -0.25134E+00 16952   0.203E+01    0.181E+00
DAV:  11    -0.242615317490E+03   -0.28014E-01   -0.49595E-01 20560   0.783E+00    0.108E+00
DAV:  12    -0.242614992951E+03    0.32454E-03   -0.45711E-02 20200   0.240E+00    0.584E-01
DAV:  13    -0.242617213418E+03   -0.22205E-02   -0.35765E-02 20256   0.189E+00    0.264E-01
DAV:  14    -0.242616366922E+03    0.84650E-03   -0.24070E-03 20920   0.571E-01    0.198E-01
DAV:  15    -0.242614975817E+03    0.13911E-02   -0.64737E-04 19680   0.329E-01    0.127E-01
DAV:  16    -0.242614750862E+03    0.22495E-03   -0.10862E-03 17800   0.298E-01    0.282E-02
DAV:  17    -0.242614754748E+03   -0.38853E-05   -0.23916E-04 16528   0.136E-01    0.211E-02
DAV:  18    -0.242614718775E+03    0.35973E-04   -0.11890E-05  9256   0.636E-02    0.142E-02
DAV:  19    -0.242614753583E+03   -0.34809E-04   -0.17380E-05  9224   0.642E-02    0.297E-03
DAV:  20    -0.242614758151E+03   -0.45674E-05   -0.11654E-05  7728   0.503E-02
   1 F= -.24261476E+03 E0= -.24261476E+03  d E =-.393073E-70  mag=    40.0000
  in kB      84.68125    84.27276    84.82921     0.00000     0.00000    -0.00000
  external pressure =       84.59 kB  Pullay stress =        0.00 kB
